# Thermal expansion and heat capacity: RbYbAu3, polymorph S2

The nominal charges in RbYbAu3 are Rb +1, Yb +2 and Au -1.

The phonons here are calculated in the learned interatomic potential that was used for the structure search.

## Polymorph S2

The structure (P-1, 10 atoms) was taken from DFT and relaxed again in the learned potential, since phonons need a structure at rest in the forces that are used. Its volume went from 30.273 to 29.918 Å³ per atom, a change of −1.2%, and the furthest that an atom moved within the cell was 0.243 Å. The conventional cell is then a = 4.706, b = 4.706 and c = 15.830 Å, with α = 81.4°, β = 89.7° and γ = 60.0°.

The force constants come from moving each of the 10 atoms of the primitive cell by ±0.02 Å along three axes, in a supercell of 1380 atoms whose shortest repeat is 36.5 Å. On a mesh of 18×18×4 wave vectors, which avoids Γ, the frequencies reach 4.39 THz and average 2.31 THz. The lowest is 0.07 THz, so none on this mesh is imaginary.

The harmonic modes give the following.

| T (K) | Heat capacity at a fixed cell (J/(K mol of atoms)) | Vibrational entropy (J/(K mol of atoms)) |
| --- | --- | --- |
| 50 | 16.73 | 13.02 |
| 100 | 22.20 | 26.76 |
| 150 | 23.64 | 36.08 |
| 200 | 24.19 | 42.97 |
| 250 | 24.45 | 48.40 |
| 300 | 24.60 | 52.87 |
| 350 | 24.69 | 56.67 |
| 400 | 24.74 | 59.97 |
| 450 | 24.78 | 62.88 |
| 500 | 24.81 | 65.50 |
| 600 | 24.85 | 70.03 |
| 700 | 24.87 | 73.86 |
| 800 | 24.89 | 77.18 |
| 900 | 24.90 | 80.11 |
| 1000 | 24.90 | 82.73 |

As a test, six supercells were drawn from the harmonic phonons' own distribution of displacements, with zero-point motion. This is the rms force that the harmonic constants miss in them, as a share of the whole, at the first of 100, 300 and 600 K where it passes 40%. The test's supercell is smaller than the phonons', and has harmonic constants of its own. A large share need not shift an element's mean frequency much.

| T (K) | All atoms of S2 | Rb | Yb | Au |
| --- | --- | --- | --- | --- |
| 600 | 58% | 48% | 41% | 61% |

Polymorph S2's thermal expansion couldn't be calculated. In the learned potential its stiffness matrix has an eigenvalue of 0.0 GPa, so it doesn't resist every strain and has no expansion to first order. With the force constants interpolated between the supercell's own wave vectors, S2 has imaginary modes down to 0.03i THz, which are left out of any sum that meets them. They may be artefacts of that interpolation. In S2 58% of the rms force at 600 K isn't harmonic, so its values at that temperature and above are rough. No separate long-range electric term is added to the phonons, so the splitting of longitudinal from transverse optical modes is missing at Γ and rough near it. Values above room temperature assume that the phase survives. The electrons' heat capacity is left out.


Relaxed in the learned potential, S2 has the same structure as S17, with no atom over 0.02 Å from its counterpart. So these values
  are that one structure's, and can't tell those polymorphs apart.